# A search for the easiest sulfiding for F1-1: Si4SnPbO12

Its self-consistent runs, the preliminary ones and those for corrections included. Energies and band edges depend on the cutoff and k-points, and different programs and functionals share no zero
| Program | Functional | Cutoff (eV) | Cell | Å³/atom | k-points | Energy (eV) | Pressure (GPa) | Largest force (eV/Å) |
| --- | --- | --- | --- | --- | --- | --- | --- | --- |
| VASP | r2scan+rvv10 (spin) | 500 | Pb4O8 | 13.766 | 12 | −280.52126 |  | 0.0441 |
| VASP | r2scan+rvv10 | 600 | Pb4O8 | 13.588 | 16 | −280.52996 | −0.017 | 0.0040 |
| VASP | r2scan+rvv10 | 600 | Pb4O8 | 13.588 | 63 | −280.52738 | −0.116 | 0.0038 |
| VASP | r2scan+rvv10 (spin) | 500 | Si3O6 | 12.652 | 13 | −88.07432 |  | 0.0494 |
| VASP | r2scan+rvv10 | 600 | Si3O6 | 12.206 | 7 | −88.09408 | −0.076 | 0.0245 |
| VASP | r2scan+rvv10 | 600 | Si3O6 | 12.206 | 27 | −88.09413 | −0.072 | 0.0242 |
| VASP | r2scan+rvv10 (spin) | 500 | Sn2O4 | 12.091 | 15 | −83.33456 |  | 0.0493 |
| VASP | r2scan+rvv10 | 600 | Sn2O4 | 12.034 | 12 | −83.33603 | −0.226 | 0.0032 |
| VASP | r2scan+rvv10 | 600 | Sn2O4 | 12.034 | 42 | −83.34061 | −0.148 | 0.0051 |
| VASP | r2scan+rvv10 | 600 | S1H2 | 650.000 | 1 | −14.82476 | −0.001 | 0.0001 |
| VASP | r2scan+rvv10 | 600 | O1H2 | 650.000 | 1 | −15.06425 | −0.002 | 0.0013 |
| VASP | r2scan+rvv10 | 600 | O1H2 | 650.000 | 1 | −15.06427 | −0.002 | 0.0012 |
| VASP | r2scan+rvv10 (spin) | 500 | Pb4S4 | 26.762 | 12 | −259.18728 |  | 0.0161 |
| VASP | r2scan+rvv10 | 600 | Pb4S4 | 26.123 | 8 | −259.20565 | −0.004 | 0.0071 |
| VASP | r2scan+rvv10 | 600 | Pb4S4 | 26.123 | 27 | −258.96889 | 0.428 | 0.0062 |
| VASP | r2scan+rvv10 | 600 | Pb4S4 | 26.255 | 27 | −258.98092 | 0.034 | 0.0012 |
| VASP | r2scan+rvv10 (spin) | 500 | Pb4S4O16 | 13.362 | 9 | −384.96886 |  | 0.0626 |
| VASP | r2scan+rvv10 | 600 | Pb4S4O16 | 13.007 | 6 | −385.11654 | 0.078 | 0.0234 |
| VASP | r2scan+rvv10 | 600 | Pb4S4O16 | 13.007 | 20 | −385.11853 | 0.007 | 0.0257 |
| VASP | r2scan+rvv10 (spin) | 500 | Si12Pb12O36 | 15.133 | 4 | −1122.52062 |  | 0.1347 |
| VASP | r2scan+rvv10 | 600 | Si12Pb12O36 | 14.601 | 4 | −1122.73756 | 0.036 | 0.0083 |
| VASP | r2scan+rvv10 | 600 | Si12Pb12O36 | 14.601 | 13 | −1122.73753 | 0.020 | 0.0084 |
